# Local structure and the atoms' vibrations: Na4MnSiPt2Pb4CSeF36, polymorph S87

The nominal charges in Na4MnSiPt2Pb4CSeF36 are Na +1, Mn +4, Si +4, Pt +4, Pb +2, C +4, Se +4 and F -1.

Local structure and the atoms' vibrations of polymorph S87: near contacts, from the learned potential's harmonic phonons
| Pair | Contacts in the primitive cell | Mean length (Å) | Static variance (Å²) | Thermal σ² at 20 K (Å²) | At 300 K | Range of lengths (Å) | Range of σ² at 300 K |
| --- | --- | --- | --- | --- | --- | --- | --- |
| C–F | 4 | 1.315 | 0.0000 | 0.0019 | 0.0020 | 1.308 to 1.326 | 0.0019 to 0.0021 |
| Na–F | 25 | 2.408 | 0.0166 | 0.0104 | 0.0509 | 2.231 to 2.746 | 0.0129 to 0.3764 |
| Si–F | 6 | 1.685 | 0.0002 | 0.0022 | 0.0026 | 1.669 to 1.711 | 0.0023 to 0.0030 |
| Mn–F | 6 | 1.804 | 0.0009 | 0.0020 | 0.0025 | 1.764 to 1.846 | 0.0020 to 0.0030 |
| Se–F | 5 | 1.838 | 0.0167 | 0.0027 | 0.0059 | 1.685 to 2.062 | 0.0017 to 0.0165 |
| Pt–F | 12 | 1.932 | 0.0002 | 0.0017 | 0.0020 | 1.898 to 1.966 | 0.0017 to 0.0022 |
| Pb–F | 6 | 2.271 | 0.0009 | 0.0033 | 0.0065 | 2.236 to 2.308 | 0.0051 to 0.0077 |

The atoms' vibrations in S87, where β is the reduced partition function ratio for a nominal isotope one unit heavier than the element's mean mass
| Element | Kinetic energy at 300 K (meV) | Mean force constant (N/m) | 1000 ln β per mass unit at 300 K | At 600 K |
| --- | --- | --- | --- | --- |
| C | 104.67 | 942 | 195.90 | 64.14 |
| F | 48.76 | 170 | 19.30 | 5.26 |
| Na | 40.86 | 39 | 3.36 | 0.85 |
| Si | 64.21 | 675 | 33.83 | 9.59 |
| Mn | 52.82 | 694 | 9.71 | 2.66 |
| Se | 46.70 | 552 | 3.83 | 1.04 |
| Pt | 44.19 | 928 | 1.07 | 0.29 |
| Pb | 39.43 | 110 | 0.12 | 0.03 |

Limits and warnings
The motion is harmonic, so the peaks are symmetric. These values have no error bar of their own.
With the force constants interpolated between the supercell's own wave vectors, S87 has imaginary modes down to 0.31i THz, which are left out of any sum that meets them. At q = (1/2, 0, 0) in the conventional cell's reciprocal axes, interpolation gives 0.31i THz, and a supercell that holds that wave vector gives 0.30i THz. So the potential has a weak instability there, and values that hang on the lowest modes are unsure.
The potential has no spins, so magnetic order, its heat capacity and its coupling to the lattice are left out.
In S87 86% of the rms force at 300 K isn't harmonic, so its values at that temperature and above are rough.
For F in S87 49% of the rms force isn't harmonic at 100 K, so that element's motion is rough from there.
No separate long-range electric term is added to the phonons, so the splitting of longitudinal from transverse optical modes is missing at Γ and rough near it.
The Na–F shell has no clear end, as the next distance after 2.746 Å is 2.863 Å.

Wall time and hardware
The phonons, the pair distributions and the neutron spectra together, in the learned potential, for S87 (50 atoms in the cell): 107 s on one H100 and 20 CPU cores, both shared with up to five other calculations.
